# More states and competing phases in DFT: Cs8Sr2Mn2HgPb3Br24

DFT here is VASP in r²SCAN+rVV10.

S423, as DFT relaxed it:
P-1; a 8.701, b 11.279, c 15.052, α 89.9, β 73.4, γ 89.8
Cs 2i 0.629 0.250 0.742
Cs 2i 0.616 0.256 0.258
Cs 2i 0.131 0.246 0.741
Cs 2i 0.126 0.244 0.255
Sr 1b 0.000 0.000 0.500
Sr 1c 0.000 0.500 0.000
Mn 1f 0.500 0.000 0.500
Mn 1g 0.000 0.500 0.500
Hg 1d 0.500 0.000 0.000
Pb 1a 0.000 0.000 0.000
Pb 1e 0.500 0.500 0.000
Pb 1h 0.500 0.500 0.500
Br 2i 0.474 0.240 0.050
Br 2i 0.981 0.265 0.539
Br 2i 0.480 0.235 0.538
Br 2i 0.965 0.250 0.064
Br 2i 0.667 0.960 0.132
Br 2i 0.337 0.034 0.373
Br 2i 0.811 0.044 0.862
Br 2i 0.209 0.963 0.630
Br 2i 0.679 0.544 0.143
Br 2i 0.290 0.465 0.373
Br 2i 0.820 0.458 0.859
Br 2i 0.163 0.535 0.628
Cs has 8 or 9 Br at 3.54–4.10 Å; Sr has 6 Br at 2.97–3.05 Å; Mn has 6 Br at 2.71–2.75 Å; Hg has 6 Br at 2.81–2.94 Å; Pb has 6 Br at 2.97–3.04 Å.

The relaxation of S423 on the coarser k-mesh, printed by the script:
step   energy/eV  volume/Å³  force/(eV/Å)  pressure/GPa  cycles
   1  -876.51686   1394.845        0.2864         0.508      25
   2  -876.53754   1416.713        0.2775         0.181      15
   3  -876.59293   1416.537        0.0305         0.012      18
   4  -876.55452   1416.537         0.098        -0.005      24
   5  -876.53453   1438.689        0.0915        -0.295      15
   6  -876.56622    1415.44        0.0245         0.035      16

VASP's OSZICAR for S423, on the final 3×2×2 k-mesh:
       N       E                     dE             d eps       ncg     rms          rms(c)
DAV:   1     0.559458138857E+04    0.55946E+04   -0.14700E+05  7496   0.176E+03
DAV:   2     0.546132917043E+03   -0.50484E+04   -0.48557E+04 10040   0.649E+02
DAV:   3    -0.724998280402E+03   -0.12711E+04   -0.11975E+04 13488   0.408E+02
DAV:   4    -0.952191400344E+03   -0.22719E+03   -0.22020E+03 14336   0.203E+02
DAV:   5    -0.976649748966E+03   -0.24458E+02   -0.24018E+02 14336   0.901E+01
DAV:   6    -0.979934444668E+03   -0.32847E+01   -0.32336E+01 14232   0.278E+01    0.403E+01
DAV:   7    -0.878703165523E+03    0.10123E+03   -0.82502E+01 12216   0.565E+01    0.214E+01
DAV:   8    -0.877986847623E+03    0.71632E+00   -0.91186E+00 14320   0.172E+01    0.168E+01
DAV:   9    -0.876119004611E+03    0.18678E+01   -0.10598E+01 12704   0.197E+01    0.103E+01
DAV:  10    -0.876494393184E+03   -0.37539E+00   -0.27263E+00 13360   0.576E+00    0.884E+00
DAV:  11    -0.876748729289E+03   -0.25434E+00   -0.47183E-01 13424   0.438E+00    0.490E+00
DAV:  12    -0.876565413346E+03    0.18332E+00   -0.46698E-01 12864   0.484E+00    0.376E+00
DAV:  13    -0.876563098476E+03    0.23149E-02   -0.13197E-01 13144   0.139E+00    0.244E+00
DAV:  14    -0.876566794355E+03   -0.36959E-02   -0.18762E-02 13408   0.124E+00    0.149E+00
DAV:  15    -0.876568245474E+03   -0.14511E-02   -0.15677E-02 12728   0.819E-01    0.316E-01
DAV:  16    -0.876568163069E+03    0.82404E-04   -0.38848E-03 13688   0.283E-01    0.254E-01
DAV:  17    -0.876567696891E+03    0.46618E-03   -0.45200E-04 13008   0.146E-01    0.193E-01
DAV:  18    -0.876566667515E+03    0.10294E-02   -0.11054E-03 11816   0.242E-01    0.551E-02
DAV:  19    -0.876566266511E+03    0.40100E-03   -0.15549E-03 13120   0.175E-01    0.881E-02
DAV:  20    -0.876566273491E+03   -0.69800E-05   -0.75478E-04 12160   0.152E-01    0.577E-02
DAV:  21    -0.876566233165E+03    0.40326E-04   -0.83145E-05  9560   0.702E-02    0.408E-02
DAV:  22    -0.876566203163E+03    0.30002E-04   -0.10849E-04  9792   0.594E-02    0.355E-02
DAV:  23    -0.876566211658E+03   -0.84951E-05   -0.11135E-04  9928   0.451E-02
   1 F= -.87656621E+03 E0= -.87656621E+03  d E =-.118048E-30  mag=    10.0001

S341, as DFT relaxed it:
P1; a 9.247, b 10.323, c 16.872, α 83.3, β 74.8, γ 63.9
Cs 0.739 0.605 0.165
Cs 0.743 0.403 0.837
Cs 0.927 0.094 0.326
Cs 0.571 0.907 0.667
Cs 0.266 0.414 0.829
Cs 0.414 0.087 0.321
Cs 0.103 0.900 0.675
Cs 0.762 0.793 0.922
Sr 0.246 0.575 0.176
Sr 0.345 0.633 0.434
Mn 0.230 0.847 0.960
Mn 0.257 0.176 0.055
Hg 0.711 0.274 0.565
Pb 0.821 0.660 0.434
Pb 0.106 0.414 0.593
Pb 0.755 0.162 0.060
Br 0.960 0.023 0.898
Br 0.739 0.517 0.610
Br 0.716 0.466 0.375
Br 0.680 0.168 0.721
Br 0.371 0.717 0.819
Br 0.132 0.323 0.193
Br 0.063 0.694 0.035
Br 0.870 0.794 0.272
Br 0.452 0.845 0.489
Br 0.438 0.332 0.001
Br 0.040 0.173 0.503
Br 0.544 0.993 0.108
Br 0.363 0.040 0.912
Br 0.355 0.520 0.609
Br 0.189 0.463 0.378
Br 0.164 0.205 0.716
Br 0.932 0.631 0.731
Br 0.579 0.335 0.213
Br 0.474 0.665 0.031
Br 0.317 0.779 0.272
Br 0.974 0.815 0.509
Br 0.963 0.357 0.999
Br 0.554 0.178 0.494
Br 0.095 0.005 0.108
Cs has 6 to 9 Br at 3.46–4.19 Å; Sr has 6 or 8 Br at 2.98–3.63 Å; Mn has 6 Br at 2.61–2.86 Å; Hg has 5 Br at 2.64–3.11 Å; Pb has 4 or 6 Br at 2.78–3.27 Å.

The relaxation of S341 on the coarser k-mesh, printed by the script:
step   energy/eV  volume/Å³  force/(eV/Å)  pressure/GPa  cycles
   1  -876.47251   1377.835        0.2788         0.529      26
   2  -876.48611   1405.573         0.276         0.152      17
   3  -876.53732    1399.38        0.0879          0.07      15
   4  -876.54505   1395.687        0.0366         0.025      12

VASP's OSZICAR for S341, on the final 3×3×2 k-mesh:
       N       E                     dE             d eps       ncg     rms          rms(c)
DAV:   1     0.560997605625E+04    0.56100E+04   -0.14922E+05  9440   0.174E+03
DAV:   2     0.554896097025E+03   -0.50551E+04   -0.48632E+04 12520   0.649E+02
DAV:   3    -0.721129386054E+03   -0.12760E+04   -0.12012E+04 16808   0.407E+02
DAV:   4    -0.952659542937E+03   -0.23153E+03   -0.22436E+03 17920   0.204E+02
DAV:   5    -0.976987714112E+03   -0.24328E+02   -0.23852E+02 17920   0.905E+01
DAV:   6    -0.980219977973E+03   -0.32323E+01   -0.31772E+01 17856   0.277E+01    0.442E+01
DAV:   7    -0.878593748518E+03    0.10163E+03   -0.86938E+01 15656   0.635E+01    0.237E+01
DAV:   8    -0.878153186872E+03    0.44056E+00   -0.96293E+00 17880   0.188E+01    0.188E+01
DAV:   9    -0.876039086771E+03    0.21141E+01   -0.12348E+01 16640   0.213E+01    0.109E+01
DAV:  10    -0.876623574553E+03   -0.58449E+00   -0.36136E+00 16344   0.615E+00    0.882E+00
DAV:  11    -0.876926031246E+03   -0.30246E+00   -0.50516E-01 17392   0.369E+00    0.488E+00
DAV:  12    -0.876578983328E+03    0.34705E+00   -0.76061E-01 16472   0.490E+00    0.395E+00
DAV:  13    -0.876556608710E+03    0.22375E-01   -0.40469E-01 16224   0.196E+00    0.108E+00
DAV:  14    -0.876559116621E+03   -0.25079E-02   -0.47933E-02 17240   0.130E+00    0.667E-01
DAV:  15    -0.876558098937E+03    0.10177E-02   -0.44617E-03 17200   0.505E-01    0.437E-01
DAV:  16    -0.876557330328E+03    0.76861E-03   -0.19026E-03 15744   0.222E-01    0.195E-01
DAV:  17    -0.876556616473E+03    0.71385E-03   -0.18853E-03 16400   0.263E-01    0.131E-01
DAV:  18    -0.876555841524E+03    0.77495E-03   -0.71243E-04 15944   0.195E-01    0.951E-02
DAV:  19    -0.876555248809E+03    0.59271E-03   -0.11203E-03 16088   0.446E-01    0.659E-02
DAV:  20    -0.876555336325E+03   -0.87516E-04   -0.14164E-03 15280   0.224E-01    0.766E-02
DAV:  21    -0.876555317449E+03    0.18877E-04   -0.94980E-05 12472   0.573E-02    0.685E-02
DAV:  22    -0.876555267996E+03    0.49453E-04   -0.12969E-04 12264   0.130E-01    0.273E-02
DAV:  23    -0.876555275086E+03   -0.70900E-05   -0.13867E-04 12856   0.531E-02    0.259E-02
DAV:  24    -0.876555275381E+03   -0.29464E-06   -0.38553E-05  8896   0.303E-02
   1 F= -.87655528E+03 E0= -.87655528E+03  d E =-.349962-141  mag=    10.0000

Cs2MnBr4, as DFT relaxed it:
I4/mmm; a 5.362, b 5.362, c 17.576, α 90.0, β 90.0, γ 90.0
Cs 4e 0.000 0.000 0.643
Mn 2a 0.000 0.000 0.000
Br 4e 0.000 0.000 0.847
Br 4c 0.500 0.000 0.000
Cs has 9 Br at 3.59–3.80 Å; Mn has 6 Br at 2.68 Å.

The relaxation of Cs2MnBr4 on the coarser k-mesh, printed by the script:
step   energy/eV  volume/Å³  force/(eV/Å)  pressure/GPa  cycles
   1  -132.93446     259.84        0.0335        -0.449      21
   2  -132.94536    254.677        0.0325        -0.081      15
   3  -132.94713    252.627        0.0036         0.038      12

VASP's OSZICAR for Cs2MnBr4, on the final 5×5×3 k-mesh:
       N       E                     dE             d eps       ncg     rms          rms(c)
DAV:   1     0.565991362027E+03    0.56599E+03   -0.26884E+04  5860   0.145E+03
DAV:   2    -0.653011024190E+02   -0.63129E+03   -0.59891E+03  7168   0.504E+02
DAV:   3    -0.146612629474E+03   -0.81312E+02   -0.79985E+02  7000   0.178E+02
DAV:   4    -0.150712201216E+03   -0.40996E+01   -0.40523E+01  7016   0.380E+01
DAV:   5    -0.150972728971E+03   -0.26053E+00   -0.25961E+00  6984   0.101E+01
DAV:   6    -0.150984397704E+03   -0.11669E-01   -0.11646E-01  6940   0.232E+00    0.163E+01
DAV:   7    -0.133618347240E+03    0.17366E+02   -0.15925E+01  6728   0.581E+01    0.606E+00
DAV:   8    -0.133202246604E+03    0.41610E+00   -0.13547E+00  7184   0.158E+01    0.459E+00
DAV:   9    -0.132910143347E+03    0.29210E+00   -0.12021E+00  7104   0.178E+01    0.251E+00
DAV:  10    -0.132941558486E+03   -0.31415E-01   -0.45006E-01  6688   0.114E+01    0.925E-01
DAV:  11    -0.132946995718E+03   -0.54372E-02   -0.16952E-02  7328   0.125E+00    0.707E-01
DAV:  12    -0.132949529661E+03   -0.25339E-02   -0.12434E-02  6672   0.231E+00    0.275E-01
DAV:  13    -0.132949889341E+03   -0.35968E-03   -0.55434E-03  6468   0.102E+00    0.150E-01
DAV:  14    -0.132950318646E+03   -0.42931E-03   -0.85810E-04  6836   0.586E-01    0.540E-02
DAV:  15    -0.132950280539E+03    0.38107E-04   -0.18422E-04  7152   0.232E-01    0.357E-02
DAV:  16    -0.132950254647E+03    0.25892E-04   -0.10485E-04  5964   0.709E-02    0.230E-02
DAV:  17    -0.132950216208E+03    0.38439E-04   -0.13445E-05  6100   0.610E-02    0.109E-02
DAV:  18    -0.132950233311E+03   -0.17103E-04   -0.33696E-06  4252   0.500E-02    0.503E-03
DAV:  19    -0.132950242924E+03   -0.96134E-05   -0.22312E-06  3968   0.287E-02    0.235E-03
DAV:  20    -0.132950243035E+03   -0.11086E-06   -0.61685E-07  2972   0.161E-02
   1 F= -.13295024E+03 E0= -.13295024E+03  d E =-.199383E-14  mag=     5.0000

Cs3Mn2Br7, as DFT relaxed it:
I4/mmm; a 5.369, b 5.369, c 28.172, α 90.0, β 90.0, γ 90.0
Cs 4e 0.500 0.500 0.818
Cs 2b 0.500 0.500 0.000
Mn 4e 0.500 0.500 0.597
Br 2a 0.000 0.000 0.000
Br 8g 0.000 0.500 0.906
Br 4e 0.500 0.500 0.691
Cs has 9 or 12 Br at 3.59–3.80 Å; Mn has 6 Br at 2.64–2.73 Å.

The relaxation of Cs3Mn2Br7 on the coarser k-mesh, printed by the script:
step   energy/eV  volume/Å³  force/(eV/Å)  pressure/GPa  cycles
   1  -222.41864    416.969        0.0501        -0.545      23
   2  -222.43718    408.685        0.0544        -0.109      16
   3  -222.43882    406.058        0.0125         0.032      12

VASP's OSZICAR for Cs3Mn2Br7, on the final 5×5×2 k-mesh:
       N       E                     dE             d eps       ncg     rms          rms(c)
DAV:   1     0.136709681343E+04    0.13671E+04   -0.47416E+04  6218   0.161E+03
DAV:   2    -0.305671807819E+02   -0.13977E+04   -0.13484E+04  9426   0.735E+02
DAV:   3    -0.239598846339E+03   -0.20903E+03   -0.20329E+03  9640   0.274E+02
DAV:   4    -0.253818594269E+03   -0.14220E+02   -0.13855E+02  9664   0.732E+01
DAV:   5    -0.254540658596E+03   -0.72206E+00   -0.70386E+00  9296   0.175E+01
DAV:   6    -0.254609808124E+03   -0.69150E-01   -0.68222E-01  9512   0.428E+00    0.222E+01
DAV:   7    -0.223609542949E+03    0.31000E+02   -0.31794E+01  8440   0.703E+01    0.812E+00
DAV:   8    -0.222913717871E+03    0.69583E+00   -0.32873E+00  9088   0.216E+01    0.611E+00
DAV:   9    -0.222399032543E+03    0.51469E+00   -0.21477E+00  8992   0.212E+01    0.335E+00
DAV:  10    -0.222445610620E+03   -0.46578E-01   -0.10121E+00  8144   0.846E+00    0.123E+00
DAV:  11    -0.222441101515E+03    0.45091E-02   -0.65346E-02  9048   0.436E+00    0.788E-01
DAV:  12    -0.222442558577E+03   -0.14571E-02   -0.24483E-02  7992   0.809E-01    0.344E-01
DAV:  13    -0.222442883064E+03   -0.32449E-03   -0.66185E-03  8992   0.170E+00    0.195E-01
DAV:  14    -0.222443431095E+03   -0.54803E-03   -0.15080E-03  8680   0.308E-01    0.759E-02
DAV:  15    -0.222443412096E+03    0.18999E-04   -0.37510E-04  9696   0.428E-01    0.388E-02
DAV:  16    -0.222443361693E+03    0.50403E-04   -0.14758E-04  8208   0.119E-01    0.311E-02
DAV:  17    -0.222443288507E+03    0.73187E-04   -0.79093E-05  8800   0.181E-01    0.137E-02
DAV:  18    -0.222443301434E+03   -0.12927E-04   -0.65589E-06  4428   0.272E-02    0.724E-03
DAV:  19    -0.222443319852E+03   -0.18418E-04   -0.10648E-05  5144   0.360E-02    0.380E-03
DAV:  20    -0.222443324860E+03   -0.50082E-05   -0.23275E-06  4112   0.278E-02    0.286E-03
DAV:  21    -0.222443330482E+03   -0.56221E-05   -0.21139E-06  3988   0.308E-02    0.274E-03
DAV:  22    -0.222443327696E+03    0.27865E-05   -0.20472E-06  4080   0.402E-02
   1 F= -.22244333E+03 E0= -.22244333E+03  d E =-.466271E-44  mag=    10.0000

Cs7Mn3Br13, as DFT relaxed it:
I4/mcm; a 17.677, b 17.677, c 10.993, α 90.0, β 90.0, γ 90.0
Cs 16j 0.702 0.500 0.750
Cs 8h 0.211 0.289 0.000
Cs 4b 0.000 0.500 0.750
Mn 8h 0.126 0.626 0.000
Mn 4c 0.000 0.000 0.000
Br 16k 0.011 0.656 0.500
Br 16k 0.892 0.109 0.500
Br 16l 0.826 0.674 0.303
Br 4a 0.000 0.000 0.250
Cs has 8 to 12 Br at 3.46–4.38 Å; Mn has 4 or 6 Br at 2.47–2.75 Å.

The relaxation of Cs7Mn3Br13 on the coarser k-mesh, printed by the script:
step   energy/eV  volume/Å³  force/(eV/Å)  pressure/GPa  cycles
   1  -884.26234   1852.595        0.1236        -0.818      22
   2  -884.44697   1815.776        0.1317        -0.616      14
   3  -884.65069   1767.857        0.0728        -0.353      15
   4  -884.72663   1717.591        0.0069         0.026      13

VASP's OSZICAR for Cs7Mn3Br13, on the final 3×2×2 k-mesh:
       N       E                     dE             d eps       ncg     rms          rms(c)
DAV:   1     0.560355671881E+04    0.56036E+04   -0.16154E+05  6784   0.159E+03
DAV:   2     0.671419317198E+03   -0.49321E+04   -0.47190E+04 10328   0.843E+02
DAV:   3    -0.736308436838E+03   -0.14077E+04   -0.13416E+04 11904   0.572E+02
DAV:   4    -0.966328434667E+03   -0.23002E+03   -0.21950E+03 12072   0.251E+02
DAV:   5    -0.993172508214E+03   -0.26844E+02   -0.25591E+02 12120   0.668E+01
DAV:   6    -0.998414816380E+03   -0.52423E+01   -0.49762E+01 12176   0.176E+01    0.424E+01
DAV:   7    -0.886799099428E+03    0.11162E+03   -0.14535E+02 10376   0.704E+01    0.167E+01
DAV:   8    -0.885859584982E+03    0.93951E+00   -0.18831E+01 11688   0.211E+01    0.119E+01
DAV:   9    -0.884572200413E+03    0.12874E+01   -0.10368E+01 10992   0.178E+01    0.716E+00
DAV:  10    -0.884655612833E+03   -0.83412E-01   -0.20947E+00 11248   0.978E+00    0.473E+00
DAV:  11    -0.884757911478E+03   -0.10230E+00   -0.93388E-01 10232   0.110E+01    0.191E+00
DAV:  12    -0.884763583803E+03   -0.56723E-02   -0.12401E-01 11256   0.334E+00    0.123E+00
DAV:  13    -0.884769366751E+03   -0.57829E-02   -0.63501E-02 10776   0.218E+00    0.589E-01
DAV:  14    -0.884769788252E+03   -0.42150E-03   -0.15921E-02 11536   0.145E+00    0.298E-01
DAV:  15    -0.884768970175E+03    0.81808E-03   -0.55254E-03 11264   0.416E-01    0.164E-01
DAV:  16    -0.884768306080E+03    0.66410E-03   -0.17104E-03 11160   0.322E-01    0.116E-01
DAV:  17    -0.884767037859E+03    0.12682E-02   -0.17736E-03 10680   0.385E-01    0.704E-02
DAV:  18    -0.884766763220E+03    0.27464E-03   -0.14560E-03 10512   0.128E-01    0.725E-02
DAV:  19    -0.884766786252E+03   -0.23033E-04   -0.35746E-04  9880   0.123E-01    0.386E-02
DAV:  20    -0.884766806392E+03   -0.20140E-04   -0.40810E-05  6184   0.678E-02    0.262E-02
DAV:  21    -0.884766858649E+03   -0.52257E-04   -0.17151E-04  8032   0.590E-02    0.165E-02
DAV:  22    -0.884766871715E+03   -0.13067E-04   -0.15580E-05  5112   0.531E-02
   1 F= -.88476687E+03 E0= -.88476687E+03  d E =-.215090E-16  mag=    30.0000

Cs3MnBr5, as DFT relaxed it:
I4/mcm; a 9.468, b 9.468, c 15.416, α 90.0, β 90.0, γ 90.0
Cs 4a 0.000 0.000 0.250
Cs 8h 0.156 0.344 0.500
Mn 4b 0.000 0.500 0.250
Br 16l 0.149 0.351 0.154
Br 4c 0.500 0.500 0.500
Cs has 8 or 10 Br at 3.53–3.90 Å; Mn has 4 Br at 2.48 Å.

The relaxation of Cs3MnBr5 on the coarser k-mesh, printed by the script:
step   energy/eV  volume/Å³  force/(eV/Å)  pressure/GPa  cycles
   1  -352.80112    722.926         0.014        -0.543      21
   2   -352.8405    708.559        0.0152        -0.317      12
   3  -352.86087    688.516        0.0027         0.063      12
   4  -352.86117     691.01        0.0007         0.021      12

VASP's OSZICAR for Cs3MnBr5, on the final 3×3×3 k-mesh:
       N       E                     dE             d eps       ncg     rms          rms(c)
DAV:   1     0.197413782177E+04    0.19741E+04   -0.63425E+04  2648   0.155E+03
DAV:   2    -0.419120610256E+02   -0.20160E+04   -0.19459E+04  4584   0.703E+02
DAV:   3    -0.374729727050E+03   -0.33282E+03   -0.32619E+03  4560   0.262E+02
DAV:   4    -0.396015876835E+03   -0.21286E+02   -0.21029E+02  4528   0.796E+01
DAV:   5    -0.397032471451E+03   -0.10166E+01   -0.10041E+01  4448   0.191E+01
DAV:   6    -0.397116706572E+03   -0.84235E-01   -0.83173E-01  4592   0.439E+00    0.234E+01
DAV:   7    -0.354549992682E+03    0.42567E+02   -0.34235E+01  4024   0.615E+01    0.104E+01
DAV:   8    -0.353473827093E+03    0.10762E+01   -0.44857E+00  4280   0.190E+01    0.776E+00
DAV:   9    -0.352790334683E+03    0.68349E+00   -0.30880E+00  4112   0.158E+01    0.436E+00
DAV:  10    -0.352849087106E+03   -0.58752E-01   -0.12258E+00  4016   0.107E+01    0.182E+00
DAV:  11    -0.352859179141E+03   -0.10092E-01   -0.11282E-01  4312   0.373E+00    0.117E+00
DAV:  12    -0.352857652122E+03    0.15270E-02   -0.98965E-02  3928   0.479E+00    0.541E-01
DAV:  13    -0.352861317866E+03   -0.36657E-02   -0.11903E-02  4176   0.114E+00    0.204E-01
DAV:  14    -0.352861773255E+03   -0.45539E-03   -0.20405E-03  4312   0.785E-01    0.925E-02
DAV:  15    -0.352861916256E+03   -0.14300E-03   -0.11540E-03  3896   0.179E-01    0.754E-02
DAV:  16    -0.352861976483E+03   -0.60227E-04   -0.28837E-04  4112   0.134E-01    0.373E-02
DAV:  17    -0.352861964931E+03    0.11552E-04   -0.45386E-05  3208   0.809E-02    0.251E-02
DAV:  18    -0.352861981925E+03   -0.16994E-04   -0.11183E-05  2072   0.511E-02    0.924E-03
DAV:  19    -0.352861985375E+03   -0.34492E-05   -0.37973E-06  1936   0.578E-02
   1 F= -.35286199E+03 E0= -.35286199E+03  d E =-.167450E-11  mag=    10.0000

Cs4Pb3Br10, as DFT relaxed it:
Immm; a 4.608, b 13.263, c 22.297, α 90.0, β 90.0, γ 90.0
Cs 8l 0.500 0.213 0.619
Pb 4i 0.000 0.000 0.230
Pb 2b 0.000 0.500 0.500
Br 8l 0.500 0.149 0.219
Br 4h 0.000 0.273 0.500
Br 4i 0.000 0.000 0.910
Br 4i 0.000 0.000 0.361
Cs has 8 Br at 3.61–3.86 Å; Pb has 6 Br at 2.92–3.13 Å.

The relaxation of Cs4Pb3Br10 on the coarser k-mesh, printed by the script:
step   energy/eV  volume/Å³  force/(eV/Å)  pressure/GPa  cycles
   1  -428.62904    667.677        0.1119         0.512       9
   2   -428.6441    681.112        0.1075         0.165      13
   3  -428.65146    681.323        0.0079         0.019      13

VASP's OSZICAR for Cs4Pb3Br10, on the final 5×2×2 k-mesh:
       N       E                     dE             d eps       ncg     rms          rms(c)
DAV:   1    -0.428704477152E+03   -0.42870E+03   -0.31765E+00  2808   0.954E+00    0.280E+00
DAV:   2    -0.428671543124E+03    0.32934E-01   -0.26975E-01  3904   0.333E+00    0.199E+00
DAV:   3    -0.428652145233E+03    0.19398E-01   -0.10587E-01  3648   0.123E+00    0.531E-01
DAV:   4    -0.428652846413E+03   -0.70118E-03   -0.14232E-02  3544   0.650E-01    0.265E-01
DAV:   5    -0.428653133274E+03   -0.28686E-03   -0.16651E-03  3744   0.218E-01    0.838E-02
DAV:   6    -0.428653124364E+03    0.89105E-05   -0.31020E-04  3752   0.119E-01    0.292E-02
DAV:   7    -0.428653136467E+03   -0.12103E-04   -0.29256E-05  2728   0.247E-02    0.111E-02
DAV:   8    -0.428653138826E+03   -0.23589E-05   -0.37531E-06  1840   0.181E-02
   1 F= -.42865314E+03 E0= -.42865314E+03  d E =-.349889E-30

Cs2SrBr4, as DFT relaxed it:
Pbam; a 8.953, b 13.805, c 4.776, α 90.0, β 90.0, γ 90.0
Cs 4h 0.926 0.825 0.500
Sr 2c 0.000 0.500 0.000
Br 4g 0.638 0.803 0.000
Br 4h 0.793 0.556 0.500
Cs has 7 Br at 3.52–3.90 Å; Sr has 6 Br at 2.99–3.12 Å.

The relaxation of Cs2SrBr4 on the coarser k-mesh, printed by the script:
step   energy/eV  volume/Å³  force/(eV/Å)  pressure/GPa  cycles
   1  -279.45453    618.739         0.048        -0.524       8
   2  -279.48966    606.425         0.048        -0.284      11
   3  -279.51185    596.434        0.0215        -0.101      11
   4  -279.51515    590.231        0.0058         0.022      13

VASP's OSZICAR for Cs2SrBr4, on the final 5×3×2 k-mesh:
       N       E                     dE             d eps       ncg     rms          rms(c)
DAV:   1    -0.279560880370E+03   -0.27956E+03   -0.33066E+00  1892   0.780E+00    0.186E+01
DAV:   2    -0.279527898417E+03    0.32982E-01   -0.13409E-01  2368   0.201E+00    0.978E+00
DAV:   3    -0.279516121165E+03    0.11777E-01   -0.12198E-01  2124   0.103E+00    0.855E-01
DAV:   4    -0.279515573061E+03    0.54810E-03   -0.15684E-02  2224   0.474E-01    0.138E+00
DAV:   5    -0.279515688581E+03   -0.11552E-03   -0.81316E-04  2496   0.120E-01    0.420E-01
DAV:   6    -0.279515702622E+03   -0.14041E-04   -0.71938E-05  2360   0.318E-02    0.893E-02
DAV:   7    -0.279515711970E+03   -0.93471E-05   -0.41020E-05  2060   0.210E-02    0.120E-02
DAV:   8    -0.279515712112E+03   -0.14223E-06   -0.31655E-06  1424   0.816E-03
   1 F= -.27951571E+03 E0= -.27951571E+03  d E =-.431133E-25

SrBr2, as DFT relaxed it:
P4/n (origin choice 1); a 11.585, b 11.585, c 7.087, α 90.0, β 90.0, γ 90.0
Sr 8g 0.338 0.352 0.251
Sr 2c 0.500 0.000 0.359
Br 2a 0.500 0.500 0.000
Br 8g 0.290 0.095 0.127
Br 8g 0.792 0.411 0.395
Br 2b 0.500 0.500 0.500
Sr has 8 Br at 3.09–3.51 Å.

The relaxation of SrBr2 on the coarser k-mesh, printed by the script:
step   energy/eV  volume/Å³  force/(eV/Å)  pressure/GPa  cycles
   1  -529.52841    974.663        0.0274        -0.583       8
   2  -529.57111    955.294        0.0305        -0.093      12
   3  -529.57537    951.172        0.0095         0.039      14

VASP's OSZICAR for SrBr2, on the final 4×2×2 k-mesh:
       N       E                     dE             d eps       ncg     rms          rms(c)
DAV:   1    -0.529695333815E+03   -0.52970E+03   -0.69606E+00  2912   0.808E+00    0.292E+01
DAV:   2    -0.529649691082E+03    0.45643E-01   -0.20871E-01  3448   0.132E+00    0.143E+01
DAV:   3    -0.529636647040E+03    0.13044E-01   -0.14972E-01  3296   0.857E-01    0.952E-01
DAV:   4    -0.529636711587E+03   -0.64546E-04   -0.14954E-02  3360   0.326E-01    0.112E+00
DAV:   5    -0.529636865769E+03   -0.15418E-03   -0.50006E-04  3448   0.663E-02    0.132E-01
DAV:   6    -0.529636843463E+03    0.22306E-04   -0.12089E-04  3304   0.269E-02    0.296E-02
DAV:   7    -0.529636847672E+03   -0.42088E-05   -0.33648E-05  2800   0.126E-02
   1 F= -.52963685E+03 E0= -.52963685E+03  d E =-.115679E-11

CsBr, as DFT relaxed it:
Pm-3m; a 4.263, b 4.263, c 4.263, α 90.0, β 90.0, γ 90.0
Cs 1a 0.000 0.000 0.000
Br 1b 0.500 0.500 0.500
Cs has 8 Br at 3.69 Å.

The relaxation of CsBr on the coarser k-mesh, printed by the script:
step  energy/eV  volume/Å³  force/(eV/Å)  pressure/GPa  cycles
   1  -43.42768     80.935             0        -0.665       9
   2  -43.43292     79.327             0        -0.361      11
   3  -43.43491     77.457             0         0.044      10

VASP's OSZICAR for CsBr, on the final 6×6×6 k-mesh:
       N       E                     dE             d eps       ncg     rms          rms(c)
DAV:   1    -0.434387894539E+02   -0.43439E+02   -0.44910E-01  1280   0.246E+00    0.141E+00
DAV:   2    -0.434363546541E+02    0.24348E-02   -0.10821E-02  1600   0.422E-01    0.872E-01
DAV:   3    -0.434358465064E+02    0.50815E-03   -0.52330E-03  1792   0.171E-01    0.295E-01
DAV:   4    -0.434358966979E+02   -0.50192E-04   -0.34048E-04  1296   0.653E-02    0.766E-02
DAV:   5    -0.434359060496E+02   -0.93517E-05   -0.97541E-06  1744   0.148E-02    0.162E-02
DAV:   6    -0.434359080313E+02   -0.19817E-05   -0.34230E-06  1392   0.513E-03    0.589E-03
DAV:   7    -0.434359087163E+02   -0.68508E-06   -0.36392E-07  1504   0.235E-03    0.148E-03
DAV:   8    -0.434359084101E+02    0.30626E-06   -0.13361E-08   720   0.464E-04
   1 F= -.43435908E+02 E0= -.43435908E+02  d E =-.601643E-21

Cs2Hg3Br8, as DFT relaxed it:
Cm; a 6.772, b 20.787, c 7.165, α 90.0, β 108.6, γ 90.0
Cs 4b 0.762 0.130 0.450
Hg 2a 0.959 0.000 0.005
Hg 4b 0.147 0.192 0.078
Br 2a 0.632 0.000 0.718
Br 2a 0.103 0.000 0.372
Br 4b 0.716 0.192 0.942
Br 4b 0.265 0.195 0.455
Br 4b 0.725 0.408 0.897
Cs has 8 Br at 3.59–3.85 Å; Hg has 4 Br at 2.50–2.90 Å.

The relaxation of Cs2Hg3Br8 on the coarser k-mesh, printed by the script:
step   energy/eV  volume/Å³  force/(eV/Å)  pressure/GPa  cycles
   1  -316.10981    523.404        0.0649        -0.578       8
   2  -316.14306    513.002        0.0634        -0.461      11
   3   -316.1907    496.755        0.0503        -0.281      13
   4  -316.21708    481.419        0.0954        -0.037      16
   5  -316.22525    476.023        0.1007          0.07      14
   6  -316.22699    477.396        0.0341          0.07      11
   7   -316.2276    477.989        0.0399         0.026      11
   8  -316.22772    478.037        0.0116         0.021      17

VASP's OSZICAR for Cs2Hg3Br8, on the final 4×4×3 k-mesh:
       N       E                     dE             d eps       ncg     rms          rms(c)
DAV:   1    -0.316245749439E+03   -0.31625E+03   -0.26328E+00  5396   0.113E+01    0.275E+00
DAV:   2    -0.316230269913E+03    0.15480E-01   -0.14752E-01  6676   0.306E+00    0.170E+00
DAV:   3    -0.316228801301E+03    0.14686E-02   -0.32309E-02  6232   0.110E+00    0.586E-01
DAV:   4    -0.316229027358E+03   -0.22606E-03   -0.33027E-03  6500   0.532E-01    0.375E-01
DAV:   5    -0.316229124719E+03   -0.97361E-04   -0.63463E-04  5652   0.110E-01    0.939E-02
DAV:   6    -0.316229105733E+03    0.18986E-04   -0.17477E-04  6500   0.134E-01    0.458E-02
DAV:   7    -0.316229114059E+03   -0.83260E-05   -0.41136E-05  5700   0.311E-02    0.372E-02
DAV:   8    -0.316229114233E+03   -0.17419E-06   -0.26595E-06  3292   0.205E-02
   1 F= -.31622911E+03 E0= -.31622911E+03  d E =-.159968-107

Cs3Pb2Br7, as DFT relaxed it:
I4/mmm; a 5.841, b 5.841, c 29.602, α 90.0, β 90.0, γ 90.0
Cs 4e 0.500 0.500 0.820
Cs 2b 0.500 0.500 0.000
Pb 4e 0.500 0.500 0.601
Br 2a 0.000 0.000 0.000
Br 8g 0.000 0.500 0.903
Br 4e 0.500 0.500 0.701
Cs has 9 or 12 Br at 3.53–4.18 Å; Pb has 6 Br at 2.92–3.00 Å.

The relaxation of Cs3Pb2Br7 on the coarser k-mesh, printed by the script:
step   energy/eV  volume/Å³  force/(eV/Å)  pressure/GPa  cycles
   1  -300.15349    523.654        0.1179        -0.609       9
   2  -300.18092     513.25        0.1346        -0.304      10
   3  -300.19341    503.963        0.0217          0.06      10
   4  -300.19399     504.98         0.001         0.008      11

VASP's OSZICAR for Cs3Pb2Br7, on the final 4×4×2 k-mesh:
       N       E                     dE             d eps       ncg     rms          rms(c)
DAV:   1    -0.300034831060E+03   -0.30003E+03   -0.20428E+00  1688   0.915E+00    0.238E+00
DAV:   2    -0.300018856693E+03    0.15974E-01   -0.14665E-01  2312   0.239E+00    0.169E+00
DAV:   3    -0.300014540847E+03    0.43158E-02   -0.11656E-01  2144   0.167E+00    0.356E-01
DAV:   4    -0.300009494153E+03    0.50467E-02   -0.19924E-02  2200   0.788E-01    0.162E-01
DAV:   5    -0.300009741745E+03   -0.24759E-03   -0.43636E-03  2192   0.303E-01    0.564E-02
DAV:   6    -0.300009656143E+03    0.85602E-04   -0.56969E-04  2264   0.150E-01    0.163E-02
DAV:   7    -0.300009668978E+03   -0.12835E-04   -0.44740E-05  1880   0.315E-02    0.562E-03
DAV:   8    -0.300009670718E+03   -0.17396E-05   -0.28567E-06  1360   0.138E-02
   1 F= -.30000967E+03 E0= -.30000967E+03  d E =-.513271E-33

Cs7Hg3Br13, as DFT relaxed it:
I4/mcm; a 17.788, b 17.788, c 11.240, α 90.0, β 90.0, γ 90.0
Cs 16j 0.298 0.500 0.750
Cs 8h 0.785 0.285 0.500
Cs 4b 0.000 0.500 0.750
Hg 8h 0.873 0.627 0.500
Hg 4c 0.000 0.000 0.500
Br 16k 0.983 0.661 0.000
Br 16k 0.615 0.610 0.500
Br 16l 0.173 0.673 0.208
Br 4a 0.000 0.000 0.250
Cs has 8 to 12 Br at 3.45–4.38 Å; Hg has 4 or 6 Br at 2.61–2.83 Å.

The relaxation of Cs7Hg3Br13 on the coarser k-mesh, printed by the script:
step    energy/eV  volume/Å³  force/(eV/Å)  pressure/GPa  cycles
   1  -1067.75941   1886.778        0.0626        -0.692       8
   2  -1067.90343   1849.279        0.0612        -0.478      10
   3  -1068.02432   1797.466        0.0333        -0.123      12
   4  -1068.03264   1778.216        0.0042         0.032      12

VASP's OSZICAR for Cs7Hg3Br13, on the final 3×2×2 k-mesh:
       N       E                     dE             d eps       ncg     rms          rms(c)
DAV:   1    -0.106817498784E+04   -0.10682E+04   -0.10111E+01  3744   0.999E+00    0.570E+00
DAV:   2    -0.106812953762E+04    0.45450E-01   -0.51663E-01  5016   0.261E+00    0.370E+00
DAV:   3    -0.106810594559E+04    0.23592E-01   -0.17835E-01  4428   0.110E+00    0.101E+00
DAV:   4    -0.106810699026E+04   -0.10447E-02   -0.19826E-02  4768   0.519E-01    0.757E-01
DAV:   5    -0.106810732874E+04   -0.33848E-03   -0.14858E-03  4568   0.118E-01    0.250E-01
DAV:   6    -0.106810723615E+04    0.92596E-04   -0.64502E-04  4712   0.113E-01    0.762E-02
DAV:   7    -0.106810724873E+04   -0.12586E-04   -0.98236E-05  3968   0.279E-02
   1 F= -.10681072E+04 E0= -.10681072E+04  d E =-.106776E-46

Cs4PbBr6, as DFT relaxed it:
R-3c; a 13.593, b 13.593, c 17.268, α 90.0, β 90.0, γ 120.0
Cs 6a 0.333 0.667 0.917
Cs 18e 0.378 0.000 0.250
Pb 6b 0.000 0.000 0.000
Br 36f 0.138 0.501 0.065
Cs has 6 or 8 Br at 3.55–3.77 Å; Pb has 6 Br at 3.04 Å.

The relaxation of Cs4PbBr6 on the coarser k-mesh, printed by the script:
step   energy/eV  volume/Å³  force/(eV/Å)  pressure/GPa  cycles
   1  -517.58696    959.034        0.0272        -0.424       8
   2  -517.63048    939.978        0.0283        -0.177      10
   3  -517.64933    921.099        0.0121         0.037      10

VASP's OSZICAR for Cs4PbBr6, on the final 3×3×3 k-mesh:
       N       E                     dE             d eps       ncg     rms          rms(c)
DAV:   1    -0.518002792481E+03   -0.51800E+03   -0.66287E+00  1752   0.100E+01    0.513E+00
DAV:   2    -0.517708982607E+03    0.29381E+00   -0.76724E-01  2320   0.495E+00    0.301E+00
DAV:   3    -0.517649757548E+03    0.59225E-01   -0.24905E-01  2064   0.178E+00    0.153E+00
DAV:   4    -0.517650732969E+03   -0.97542E-03   -0.35298E-02  2504   0.643E-01    0.503E-01
DAV:   5    -0.517651075238E+03   -0.34227E-03   -0.17447E-03  2200   0.199E-01    0.846E-02
DAV:   6    -0.517651084287E+03   -0.90495E-05   -0.23102E-04  2392   0.925E-02    0.262E-02
DAV:   7    -0.517651107011E+03   -0.22724E-04   -0.46148E-05  1556   0.242E-02    0.617E-03
DAV:   8    -0.517651111624E+03   -0.46128E-05   -0.64125E-06  1312   0.211E-02
   1 F= -.51765111E+03 E0= -.51765111E+03  d E =-.172647E-39
